# Phonons of S15 in DFT: SrLi2ThO4

Calculated with VASP (r²SCAN+rVV10) and phonopy.

## The displacements

| Run | Atom | Displacement (Å) | Energy above the undisplaced cell (meV) | Restoring force over displacement (eV/Å²) | Electronic steps |
| --- | --- | --- | --- | --- | --- |
| 1 | Li 1 | 0.0126 −0.0156 −0.0001 | 0.69 | 3.183 | 13 |
| 2 | Li 1 | 0.0155 0.0127 0.0000 | 0.81 | 4.026 | 13 |
| 3 | Li 1 | 0.0006 0.0031 0.0198 | 1.01 | 6.681 | 13 |
| 4 | Li 3 | 0.0126 −0.0156 −0.0001 | 0.45 | 3.428 | 13 |
| 5 | Li 3 | 0.0155 0.0127 0.0000 | 1.27 | 4.679 | 13 |
| 6 | Li 3 | 0.0006 0.0031 0.0198 | 0.47 | 3.547 | 13 |
| 7 | Li 9 | 0.0126 −0.0156 −0.0001 | 0.71 | 3.345 | 13 |
| 8 | Li 9 | 0.0155 0.0127 0.0000 | 1.21 | 5.646 | 13 |
| 9 | Li 9 | 0.0006 0.0031 0.0198 | 1.15 | 6.363 | 13 |
| 10 | Li 11 | 0.0126 −0.0156 −0.0001 | 0.86 | 4.722 | 13 |
| 11 | Li 11 | 0.0155 0.0127 0.0000 | 0.81 | 7.498 | 13 |
| 12 | Li 11 | 0.0006 0.0031 0.0198 | 0.99 | 3.159 | 13 |
| 13 | O 17 | 0.0126 −0.0156 −0.0001 | 1.53 | 7.953 | 13 |
| 14 | O 17 | 0.0155 0.0127 0.0000 | 1.78 | 8.324 | 13 |
| 15 | O 17 | 0.0006 0.0031 0.0198 | 1.95 | 8.683 | 13 |
| 16 | O 19 | 0.0126 −0.0156 −0.0001 | 1.71 | 8.726 | 13 |
| 17 | O 19 | 0.0155 0.0127 0.0000 | 1.51 | 7.419 | 13 |
| 18 | O 19 | 0.0006 0.0031 0.0198 | 1.41 | 6.729 | 13 |
| 19 | O 21 | 0.0126 −0.0156 −0.0001 | 1.66 | 8.054 | 13 |
| 20 | O 21 | 0.0155 0.0127 0.0000 | 1.36 | 7.353 | 13 |
| 21 | O 21 | 0.0006 0.0031 0.0198 | 1.40 | 7.753 | 13 |
| 22 | O 23 | 0.0126 −0.0156 −0.0001 | 1.88 | 9.728 | 13 |
| 23 | O 23 | 0.0155 0.0127 0.0000 | 1.61 | 7.852 | 13 |
| 24 | O 23 | 0.0006 0.0031 0.0198 | 1.85 | 9.204 | 13 |
| 25 | O 33 | 0.0126 −0.0156 −0.0001 | 1.48 | 6.940 | 13 |
| 26 | O 33 | 0.0155 0.0127 0.0000 | 1.15 | 6.420 | 13 |
| 27 | O 33 | 0.0006 0.0031 0.0198 | 1.78 | 9.361 | 13 |
| 28 | O 35 | 0.0126 −0.0156 −0.0001 | 1.12 | 5.567 | 13 |
| 29 | O 35 | 0.0155 0.0127 0.0000 | 1.37 | 6.514 | 13 |
| 30 | O 35 | 0.0006 0.0031 0.0198 | 2.12 | 10.496 | 13 |
| 31 | O 41 | 0.0126 −0.0156 −0.0001 | 1.56 | 7.968 | 13 |
| 32 | O 41 | 0.0155 0.0127 0.0000 | 1.98 | 10.013 | 14 |
| 33 | O 41 | 0.0006 0.0031 0.0198 | 1.67 | 8.305 | 13 |
| 34 | O 45 | 0.0126 −0.0156 −0.0001 | 1.73 | 8.528 | 13 |
| 35 | O 45 | 0.0155 0.0127 0.0000 | 1.89 | 9.241 | 13 |
| 36 | O 45 | 0.0006 0.0031 0.0198 | 1.54 | 8.127 | 13 |
| 37 | Sr 49 | 0.0126 −0.0156 −0.0001 | 1.11 | 6.013 | 13 |
| 38 | Sr 49 | 0.0155 0.0127 0.0000 | 1.65 | 7.493 | 13 |
| 39 | Sr 49 | 0.0006 0.0031 0.0198 | 2.44 | 12.057 | 13 |
| 40 | Sr 51 | 0.0126 −0.0156 −0.0001 | 1.24 | 6.893 | 13 |
| 41 | Sr 51 | 0.0155 0.0127 0.0000 | 1.57 | 7.955 | 13 |
| 42 | Sr 51 | 0.0006 0.0031 0.0198 | 2.18 | 10.605 | 13 |
| 43 | Th 57 | 0.0126 −0.0156 −0.0001 | 4.34 | 21.296 | 13 |
| 44 | Th 57 | 0.0155 0.0127 0.0000 | 4.10 | 20.110 | 13 |
| 45 | Th 57 | 0.0006 0.0031 0.0198 | 4.11 | 20.343 | 13 |
| 46 | Th 59 | 0.0126 −0.0156 −0.0001 | 3.82 | 18.545 | 13 |
| 47 | Th 59 | 0.0155 0.0127 0.0000 | 3.70 | 18.264 | 13 |
| 48 | Th 59 | 0.0006 0.0031 0.0198 | 4.27 | 21.583 | 13 |
| 49 | Li 1 | −0.0126 0.0156 0.0001 | 0.86 | 3.291 | 13 |
| 50 | Li 1 | −0.0155 −0.0127 −0.0000 | 1.15 | 5.468 | 13 |
| 51 | Li 1 | −0.0006 −0.0031 −0.0198 | 1.51 | 5.498 | 13 |
| 52 | Li 3 | −0.0126 0.0156 0.0001 | 1.01 | 3.388 | 13 |
| 53 | Li 3 | −0.0155 −0.0127 −0.0000 | 0.50 | 3.425 | 13 |
| 54 | Li 3 | −0.0006 −0.0031 −0.0198 | 0.76 | 3.217 | 13 |
| 55 | Li 9 | −0.0126 0.0156 0.0001 | 0.86 | 3.883 | 13 |
| 56 | Li 9 | −0.0155 −0.0127 −0.0000 | 1.23 | 7.150 | 13 |
| 57 | Li 9 | −0.0006 −0.0031 −0.0198 | 1.62 | 7.303 | 13 |
| 58 | Li 11 | −0.0126 0.0156 0.0001 | 0.65 | 3.885 | 13 |
| 59 | Li 11 | −0.0155 −0.0127 −0.0000 | 1.48 | 5.480 | 13 |
| 60 | Li 11 | −0.0006 −0.0031 −0.0198 | 0.83 | 5.671 | 13 |
| 61 | O 17 | −0.0126 0.0156 0.0001 | 1.61 | 7.712 | 13 |
| 62 | O 17 | −0.0155 −0.0127 −0.0000 | 1.51 | 8.176 | 14 |
| 63 | O 17 | −0.0006 −0.0031 −0.0198 | 1.52 | 8.815 | 13 |
| 64 | O 19 | −0.0126 0.0156 0.0001 | 1.75 | 8.567 | 14 |
| 65 | O 19 | −0.0155 −0.0127 −0.0000 | 1.41 | 7.285 | 13 |
| 66 | O 19 | −0.0006 −0.0031 −0.0198 | 1.32 | 6.899 | 13 |
| 67 | O 21 | −0.0126 0.0156 0.0001 | 1.51 | 7.798 | 13 |
| 68 | O 21 | −0.0155 −0.0127 −0.0000 | 1.56 | 7.213 | 13 |
| 69 | O 21 | −0.0006 −0.0031 −0.0198 | 1.68 | 7.713 | 13 |
| 70 | O 23 | −0.0126 0.0156 0.0001 | 1.95 | 9.416 | 13 |
| 71 | O 23 | −0.0155 −0.0127 −0.0000 | 1.48 | 7.698 | 13 |
| 72 | O 23 | −0.0006 −0.0031 −0.0198 | 1.82 | 9.123 | 13 |
| 73 | O 33 | −0.0126 0.0156 0.0001 | 1.27 | 6.873 | 13 |
| 74 | O 33 | −0.0155 −0.0127 −0.0000 | 1.43 | 6.515 | 13 |
| 75 | O 33 | −0.0006 −0.0031 −0.0198 | 1.91 | 9.106 | 13 |
| 76 | O 35 | −0.0126 0.0156 0.0001 | 1.13 | 5.719 | 13 |
| 77 | O 35 | −0.0155 −0.0127 −0.0000 | 1.22 | 6.549 | 13 |
| 78 | O 35 | −0.0006 −0.0031 −0.0198 | 2.03 | 10.392 | 13 |
| 79 | O 41 | −0.0126 0.0156 0.0001 | 1.61 | 8.001 | 13 |
| 80 | O 41 | −0.0155 −0.0127 −0.0000 | 2.06 | 10.162 | 13 |
| 81 | O 41 | −0.0006 −0.0031 −0.0198 | 1.67 | 8.396 | 13 |
| 82 | O 45 | −0.0126 0.0156 0.0001 | 1.68 | 8.606 | 14 |
| 83 | O 45 | −0.0155 −0.0127 −0.0000 | 1.83 | 9.365 | 13 |
| 84 | O 45 | −0.0006 −0.0031 −0.0198 | 1.67 | 7.930 | 13 |
| 85 | Sr 49 | −0.0126 0.0156 0.0001 | 1.31 | 6.049 | 13 |
| 86 | Sr 49 | −0.0155 −0.0127 −0.0000 | 1.35 | 7.515 | 13 |
| 87 | Sr 49 | −0.0006 −0.0031 −0.0198 | 2.39 | 12.061 | 13 |
| 88 | Sr 51 | −0.0126 0.0156 0.0001 | 1.51 | 6.812 | 13 |
| 89 | Sr 51 | −0.0155 −0.0127 −0.0000 | 1.62 | 8.002 | 13 |
| 90 | Sr 51 | −0.0006 −0.0031 −0.0198 | 2.06 | 10.564 | 13 |
| 91 | Th 57 | −0.0126 0.0156 0.0001 | 4.21 | 21.445 | 13 |
| 92 | Th 57 | −0.0155 −0.0127 −0.0000 | 3.89 | 19.844 | 13 |
| 93 | Th 57 | −0.0006 −0.0031 −0.0198 | 4.02 | 20.281 | 13 |
| 94 | Th 59 | −0.0126 0.0156 0.0001 | 3.60 | 18.554 | 13 |
| 95 | Th 59 | −0.0155 −0.0127 −0.0000 | 3.68 | 18.599 | 13 |
| 96 | Th 59 | −0.0006 −0.0031 −0.0198 | 4.38 | 21.637 | 13 |

## The run that the report quotes

```
DAV:   7    -0.118810788532E+04   -0.48920E-03   -0.66945E-03  6744   0.193E-01    0.635E-01
DAV:   8    -0.118810774695E+04    0.13838E-03   -0.65688E-04  7584   0.973E-02    0.179E-01
DAV:   9    -0.118810778303E+04   -0.36078E-04   -0.13325E-03  6904   0.134E-01    0.452E-01
DAV:  10    -0.118810771132E+04    0.71706E-04   -0.41351E-04  6688   0.628E-02    0.114E-01
DAV:  11    -0.118810771601E+04   -0.46897E-05   -0.12838E-04  6704   0.330E-02    0.623E-02
DAV:  12    -0.118810771013E+04    0.58843E-05   -0.21507E-05  6224   0.147E-02    0.409E-03
DAV:  13    -0.118810770851E+04    0.16177E-05   -0.97316E-07  3424   0.545E-03
   1 F= -.11881077E+04 E0= -.11881077E+04  d E =-.628999E-34
```

```
  FREE ENERGIE OF THE ION-ELECTRON SYSTEM (eV)
  ---------------------------------------------------
  free  energy   TOTEN  =     -1188.10770851 eV

  energy  without entropy=    -1188.10770851  energy(sigma->0) =    -1188.10770851
 POSITION                                       TOTAL-FORCE (eV/Angst)
 -----------------------------------------------------------------------------------
      3.92772      3.18526      3.95524         0.002568     -0.004434      0.013764
      2.78387     -2.47706      3.94246         0.005153     -0.002562      0.013541
      4.61435      2.88637     10.58403         0.022043     -0.021087      0.013294
     10.34130      2.86205     10.57147        -0.017603     -0.016335      0.012197
      7.19430     -0.96382      1.98123        -0.002906      0.012521     -0.017255
      1.46735     -0.93950      1.99379         0.001250      0.041221     -0.025847
      7.88093     -1.26271      8.61003         0.003346      0.007036     -0.033393
      9.02478      4.39961      8.62281        -0.006215      0.002819     -0.020206
      6.22195     -2.84195      5.34793        -0.012486     -0.009520     -0.004178
      7.36581      2.82037      5.36071        -0.011284     -0.007657     -0.001089
      4.35756      1.78619      1.17288         0.002848      0.011266     -0.019835
     10.08451      1.76186      1.16032         0.038411      0.009819     -0.017871
      5.58670      4.76450      7.21733         0.012039      0.008619     -0.005130
      4.44284     -0.89782      7.20456         0.011110      0.008830     -0.006523
      7.45109      0.13636     11.39238        -0.018734     -0.003233      0.044239
      1.72414      0.16069     11.40494        -0.020877     -0.036321      0.027909
      6.99180     -2.25582      7.00031        -0.004343     -0.006728      0.012966
      8.13566      3.40649      7.01309        -0.000772     -0.004733      0.002261
      2.88622      0.45425      1.41061        -0.001307     -0.013546     -0.047954
      8.61317      0.42993      1.39805        -0.008605     -0.002565     -0.008351
      5.39739      4.33272     11.93998        -0.003001     -0.001464     -0.013270
      4.25353     -1.32960     11.92721        -0.008304     -0.008028     -0.045081
      5.95781      1.44931      4.97974         0.001437     -0.000414      0.010632
      4.81396     -4.21300      4.96696        -0.002491     -0.002617      0.019015
      8.92243      1.46830     11.15465         0.006491      0.002492     -0.014481
      3.19548      1.49262     11.16721        -0.001425     -0.006118     -0.058892
      4.81685      4.17837      5.56495        -0.001314     -0.000657      0.013721
      3.67299     -1.48394      5.55217         0.000303      0.000428      0.014104
      5.85084      0.47324      7.58553        -0.002572     -0.002727      0.010498
      6.99469      6.13555      7.59830         0.000659      0.005548      0.011409
      6.41126     -2.41017      0.62528        -0.013061     -0.019218     -0.044098
      7.55512      3.25215      0.63806        -0.000573     -0.009305     -0.019864
      6.76037     -1.42653      3.97293         0.009307      0.016893      0.012638
      7.90423      4.23579      3.98571         0.004740      0.005376      0.012550
      6.90682     -1.40045     10.24672         0.015319      0.031651     -0.082209
      8.05067      4.26187     10.25950         0.000733      0.010375     -0.007511
      4.90183      3.32300      2.31855         0.008890      0.004207     -0.001282
      3.75798     -2.33932      2.30577        -0.003311      0.004744      0.000978
      5.04828      3.34908      8.59234        -0.011546     -0.003769      0.013428
      3.90442     -2.31324      8.57956         0.007806     -0.005298      0.016779
      5.76152      0.36914      1.44990         0.011329      0.004723     -0.004900
      4.61767     -5.29317      1.43712        -0.005736     -0.013582     -0.036834
      6.04713      1.55341     11.11537        -0.007252     -0.001811     -0.020873
      7.19098      7.21572     11.12815        -0.007899     -0.012035     -0.051019
      3.03983      1.49666      4.83681         0.005444      0.002211      0.018919
      8.76678      1.47234      4.82425         0.000609      0.001598      0.011413
      8.76882      0.42589      7.72845        -0.001680     -0.004970      0.007482
      3.04187      0.45021      7.74101        -0.001489      0.001803      0.012900
      5.96540     -3.58922      2.81851         0.000102     -0.032920     -0.084319
      7.10925      2.07309      2.83129        -0.002512     -0.006424     -0.004139
      1.57832      2.08840      8.96109         0.000212     -0.036392     -0.077295
      7.30527      2.06408      8.94853         0.007440      0.000443     -0.002934
     10.23033     -0.16585      3.60417         0.002999      0.007446     -0.015216
      4.50338     -0.14153      3.61673        -0.012178      0.003886     -0.014160
      5.84325      5.51177      9.74676         0.001121      0.002821     -0.001146
      4.69940     -0.15054      9.73398        -0.014159      0.026998     -0.010101
      7.37191     -0.20056      5.88685        -0.005088      0.001192     -0.024549
      1.64495     -0.17624      5.89941        -0.008151     -0.000673     -0.027407
      6.34888     -2.54042     12.15543        -0.001920      0.063793      0.429952
      7.49329      3.12499     12.18796        -0.006665     -0.003349      0.029686
      5.45922      4.45988      0.39008         0.008049      0.013065      0.060377
      4.31536     -1.20244      0.37730         0.024993     -0.011434      0.068228
      4.43674      2.12311      6.67841         0.007045     -0.000703     -0.022765
     10.16370      2.09879      6.66585         0.003663     -0.001195     -0.022906
 -----------------------------------------------------------------------------------
    total drift:                               -0.000353      0.000393     -0.000152
```

## Frequencies at the wave vectors that the supercell holds, in THz

(0.500, 0.500, 0.000): 2.25 2.35 2.50 2.53 2.64 2.69 2.77 3.01 3.14 3.15 3.44 3.47 3.53 3.59 3.95 4.15 4.32 4.60 4.65 4.93 5.19 5.37 5.46 5.70 6.17 6.20 6.60 7.02 7.25 7.34 7.50 7.77 7.91 7.95 8.14 8.32 8.48 8.68 8.71 8.90 8.98 9.00 9.26 9.33 9.44 9.54 9.56 9.66 9.80 9.99 10.15 10.25 10.34 10.40 10.53 10.54 10.71 10.74 10.88 11.05 11.05 11.14 11.24 11.26 11.35 11.50 11.87 12.13 12.21 12.42 12.47 12.58 12.67 12.79 12.87 13.09 13.44 13.45 13.81 13.88 14.13 14.20 14.37 14.77 14.80 15.29 15.63 15.68 15.89 16.07 16.87 17.27 17.90 17.94 18.82 18.86

Further known sources of error: the PAW files or their frozen cores.
